# Thermal expansion and heat capacity: YbTi6CoSbAuF36, polymorph S60

The nominal charges in YbTi6CoSbAuF36 are Yb +3, Ti +4, Co +3, Sb +3, Au +3 and F -1.

Thermal expansion and heat capacity of polymorph S60, from harmonic phonons in the learned potential
| At 300 K | Value | Error bar | The bar covers |
| --- | --- | --- | --- |
| Volume expansion, first order (10⁻⁶/K) | 48.3 | ±3.7 | supercell, mesh and strain; the two theories |
| Volume expansion, quasi-harmonic over volume (10⁻⁶/K) | 44.6 | ±4.0 | the two theories; the fit's range |
| Grüneisen parameter, αBV/Cv | 0.42 | ±0.03 | supercell, mesh and strain; the two theories |
| Cp (J/(K mol of atoms)) | 20.28 | ±0.02 | supercell, mesh and strain; the expansion's bar |
| Vibrational entropy (J/(K mol of atoms)) | 25.15 | ±0.01 | supercell, mesh and strain |
| Static bulk modulus (GPa) | 20.0 | ±0.1 | supercell, mesh and strain |
| Bulk modulus, quasi-harmonic over volume (GPa) | 19.3 | ±0.3 | the fit's range |
| Cp (J/(g K)) | 0.613 | ±0.001 | supercell, mesh and strain; the expansion's bar |
| Debye temperature of the hot limit, from the mean square frequency (K) | 700 | not calculated | nothing |

Linear expansion of S60 at 300 K, to first order (10⁻⁶/K)
| Run | Along a | Along b | Along c | Least principal value | Middle | Greatest |
| --- | --- | --- | --- | --- | --- | --- |
| Main | 21.4 | 4.9 | 18.0 | 0.1 | 14.3 | 33.9 |
| Repeated with other settings | 21.6 | 5.9 | 17.7 | 1.5 | 13.4 | 34.2 |

Against temperature
| T (K) | Volume expansion, first order (10⁻⁶/K) | Volume expansion, quasi-harmonic over volume (10⁻⁶/K) | Cp, first order (J/(g K)) | Bulk modulus, quasi-harmonic over volume (GPa) |
| --- | --- | --- | --- | --- |
| 100 | 32.1 | 29.8 | 0.313 | 19.6 |
| 200 | 43.5 | 40.5 | 0.513 | 19.5 |
| 300 | 48.3 | 44.6 | 0.613 | 19.3 |
| 400 | 50.5 | 46.2 | 0.667 | 19.2 |
| 600 | 52.4 | 46.6 | 0.719 | 18.9 |
| 900 | 53.4 | 44.9 | 0.750 | 18.8 |

Sources of the error bar on the first-order volume expansion of S60, added in quadrature
| Source | Arithmetic | Change (10⁻⁶/K) |
| --- | --- | --- |
| supercell, mesh and strain | 49.07 − 48.28 | 0.79 |
| the two theories | 44.63 − 48.28 | −3.65 |

Limits and warnings
No bar covers anharmonicity beyond the quasi-harmonic level or the functional's error.
With the force constants interpolated between the supercell's own wave vectors, S60 has imaginary modes down to 0.17i THz, which are left out of any sum that meets them. At q = (0, 1/8, 1/8) in the conventional cell's reciprocal axes, interpolation gives 0.17i THz, and a supercell that holds that wave vector gives 0.30 THz. So that mode is an artefact of the interpolation.
The potential has no spins, so magnetic order, its heat capacity and its coupling to the lattice are left out.
In S60 52% of the rms force at 600 K isn't harmonic, so its values at that temperature and above are rough.
No separate long-range electric term is added to the phonons, so the splitting of longitudinal from transverse optical modes is missing at Γ and rough near it.
Values above room temperature assume that the phase survives.

Wall time and hardware
The relaxation and the phonons at rest, under strain and at each volume, with their tests, in the learned potential, for S60 (46 atoms in the cell): 139 s on one H100 and 20 CPU cores, both shared with up to five other calculations.


The route over volume fits a parabola to the phonons' free energy and entropy. On the same volumes, other polynomials give:
| T (K) | Fit | Volume expansion (10⁻⁶/K) | Bulk modulus (GPa) |
| --- | --- | --- | --- |
| 900 | Parabola, as above | 44.9 | 18.8 |
| 900 | Cubic | 55.9 | 15.7 |
| 900 | Quartic | 67.5 | 13.3 |
So these quasi-harmonic values hang on the fit's order, which no bar covers. The higher orders also follow the noise more, so they
  don't replace the parabola's.